# An interface by DFT for S1: TiRe6Si2O18

Its self-consistent runs, the preliminary ones and those for corrections included. Energies and band edges depend on the cutoff and k-points, and different programs and functionals share no zero. A gap that is reported also takes in k-points off these meshes
| Program | Functional | Cutoff (eV) | Cell | Å³/atom | k-points | Energy (eV) | Band edges on its mesh (eV) | Pressure (GPa) | Largest force (eV/Å) |
| --- | --- | --- | --- | --- | --- | --- | --- | --- | --- |
| Our DFT code | r2scan | 500 | Ti1Re6Si2O18 | 9.521 | 9 | −79310.95365 | 14.2025 14.6219 | 1.288 | 0.0601 |
| Our DFT code | r2scan | 500 | Ti1Re6Si2O18 | 9.564 | 18 | −79310.95882 | 14.2746 14.4635 | 0.000 | 0.0020 |
| Our DFT code | r2scan | 500 | Ti1Re6Si2O18 | 9.564 | 35 | −79310.95908 | 14.2745 14.4639 | −0.001 | 0.0034 |
| Our DFT code | r2scan | 500 | Ti1Re6Si2O18 | 9.564 | 25 | −79310.95907 | 14.2554 14.4773 | −0.001 | 0.0034 |
| Our DFT code | r2scan | 500 | Al1 | 16.241 | 29 | −540.40094 |  | −1.466 | 0.0000 |
| Our DFT code | r2scan | 500 | Al1 | 15.899 | 172 | −540.41248 |  | 0.001 | 0.0000 |
| Our DFT code | r2scan | 500 | Al1 | 15.913 | 364 | −540.41011 |  | 0.000 | 0.0000 |
| Our DFT code | r2scan | 500 | Ti2O36Re12Si4 | 19.642 | 6 | −158610.14338 | 5.3221 5.3716 | 0.717 | 0.0163 |
| Our DFT code | r2scan | 500 | Ti2O36Re12Si4 | 19.642 | 15 | −158610.14443 | 5.2701 5.3312 | 0.697 | 0.0079 |
| Our DFT code | r2scan | 500 | Ti2O36Re12Si4 | 19.642 | 28 | −158610.14412 | 5.2784 5.3306 | 0.697 | 0.0081 |
| Our DFT code | r2scan | 500 | Ti2Re12Si4O36 | 9.564 | 124 | −158621.91804 | 14.2672 14.4712 | −0.001 | 0.0123 |
| Our DFT code | r2scan | 500 | Al5 | 31.949 | 21 | −2701.23029 |  | −1.142 | 0.0045 |
| Our DFT code | r2scan | 500 | Al5 | 31.949 | 44 | −2701.24381 |  | −1.179 | 0.0195 |
| Our DFT code | r2scan | 500 | Al1 | 15.913 | 3051 | −540.41135 |  | 0.013 | 0.0000 |
| Our DFT code | r2scan | 500 | Al5 | 28.556 | 24 | −2701.07734 |  | 4.260 | 0.0043 |
| Our DFT code | r2scan | 500 | Ti2O36Re12Si4Al30 | 17.538 | 12 | −174821.79019 |  | 2.088 | 0.3517 |
| Our DFT code | r2scan | 500 | Ti2O36Re12Si4Al30 | 17.538 | 24 | −174821.81874 |  | 2.094 | 0.3530 |
| Our DFT code | r2scan | 500 | Ti2O36Re12Si4 | 27.281 | 24 | −158610.14420 | 2.9685 3.0202 | 0.502 | 0.0082 |
| Our DFT code | r2scan | 500 | Al30 | 49.106 | 24 | −16206.35087 |  | 2.485 | 0.0283 |
| Our DFT code | r2scan | 500 | Ti6O108Re36Si12Al30 | 13.071 | 12 | −492065.59564 |  | 1.229 | 0.1774 |
| Our DFT code | r2scan | 500 | Ti6O108Re36Si12Al30 | 13.071 | 24 | −492065.62606 |  | 1.233 | 0.1768 |
| Our DFT code | r2scan | 500 | Ti1Re6Si2O18 | 9.564 | 18 | −79310.95882 | 14.2746 14.4636 |  |  |
| Our DFT code | r2scan | 500 | Ti1Re6Si2O18 | 9.564 | 18 | −79310.95882 | 14.2746 14.4636 | 0.000 | 0.0021 |
